# Searches of neighbouring compositions: AlAsXeO5

DFT here is VASP in r²SCAN+rVV10. “The potential” is a learned interatomic potential.

AlAsXe3O7, as DFT relaxed it:
P1; a 5.368, b 9.385, c 27.653, α 81.3, β 84.8, γ 90.0
Al 0.614 0.700 0.882
Al 0.058 0.473 0.006
Al 0.978 0.202 0.882
Al 0.421 0.972 0.006
As 0.115 0.529 0.881
As 0.921 0.146 0.007
As 0.478 0.028 0.881
As 0.556 0.645 0.007
Xe 0.204 0.468 0.516
Xe 0.890 0.780 0.133
Xe 0.745 0.762 0.434
Xe 0.681 0.688 0.614
Xe 0.542 0.370 0.755
Xe 0.277 0.538 0.351
Xe 0.206 0.964 0.522
Xe 0.379 0.209 0.136
Xe 0.744 0.245 0.435
Xe 0.650 0.165 0.613
Xe 0.041 0.009 0.745
Xe 0.294 0.047 0.344
O 0.457 0.992 0.942
O 0.041 0.625 0.755
O 0.375 0.542 0.191
O 0.921 0.662 0.862
O 0.343 0.514 0.027
O 0.553 0.878 0.857
O 0.475 0.794 0.030
O 0.409 0.581 0.861
O 0.316 0.857 0.223
O 0.113 0.652 0.711
O 0.575 0.679 0.945
O 0.118 0.017 0.026
O 0.474 0.795 0.247
O 0.204 0.499 0.221
O 0.082 0.493 0.942
O 0.201 0.432 0.642
O 0.844 0.051 0.215
O 0.205 0.085 0.862
O 0.629 0.090 0.026
O 0.050 0.381 0.858
O 0.974 0.295 0.030
O 0.694 0.157 0.862
O 0.698 0.345 0.262
O 0.063 0.361 0.673
O 0.957 0.181 0.945
O 0.832 0.592 0.026
O 0.818 0.323 0.297
O 0.850 0.024 0.259
Al has 4 O at 1.73–1.75 Å; As has 4 O at 1.67 Å; O–O contacts of 1.21 Å.

The relaxation of AlAsXe3O7 on the coarser k-mesh, printed by the script:
step   energy/eV  volume/Å³  force/(eV/Å)  pressure/GPa  cycles
   1  -577.78644    1420.03         0.344         0.356      25
   2  -577.79945   1398.844        0.3381         0.451      15
   3  -577.83998   1376.852          0.18         0.218      16
   4  -577.84153   1374.934        0.1212        -0.146      11
   5  -577.84814   1375.669        0.1238        -0.132      11
   6  -577.83785   1374.308        0.1017          0.05      11
   7  -577.85447   1375.453         0.065         0.037      11
   8  -577.85256   1373.733        0.0727        -0.007      11
   9  -577.85965   1373.324        0.0503         -0.06      12
  10  -577.86126   1371.449        0.0462        -0.034      11
  11  -577.85781   1371.449        0.0434        -0.034      25
  12  -577.84739   1346.548        0.0576          0.07      14
  13  -577.85481   1374.639         0.056        -0.042      19
  14  -577.86087   1371.224        0.0127         0.003      11

VASP's OSZICAR for AlAsXe3O7, on the final 5×3×1 k-mesh:
       N       E                     dE             d eps       ncg     rms          rms(c)
DAV:   1     0.440650343367E+04    0.44065E+04   -0.14634E+05 12570   0.321E+03
DAV:   2     0.516459131624E+03   -0.38900E+04   -0.34987E+04 10875   0.142E+03
DAV:   3    -0.576175733766E+03   -0.10926E+04   -0.10616E+04 10170   0.329E+02
DAV:   4    -0.685799364205E+03   -0.10962E+03   -0.10714E+03 10155   0.119E+02
DAV:   5    -0.691453078461E+03   -0.56537E+01   -0.56227E+01 10920   0.317E+01
DAV:   6    -0.691739631132E+03   -0.28655E+00   -0.28613E+00 11175   0.599E+00    0.374E+01
DAV:   7    -0.583971489072E+03    0.10777E+03   -0.20801E+01 11625   0.250E+01    0.256E+01
DAV:   8    -0.577284813108E+03    0.66867E+01   -0.61878E+01 12540   0.310E+01    0.123E+01
DAV:   9    -0.577544491980E+03   -0.25968E+00   -0.43129E+00 11025   0.849E+00    0.841E+00
DAV:  10    -0.577704992520E+03   -0.16050E+00   -0.70503E-01 11790   0.460E+00    0.409E+00
DAV:  11    -0.577841937387E+03   -0.13694E+00   -0.38495E-01  9855   0.230E+00    0.935E-01
DAV:  12    -0.577856391922E+03   -0.14455E-01   -0.46067E-02 10410   0.926E-01    0.532E-01
DAV:  13    -0.577860383481E+03   -0.39916E-02   -0.15771E-02 10755   0.527E-01    0.214E-01
DAV:  14    -0.577861818705E+03   -0.14352E-02   -0.25682E-03 10185   0.174E-01    0.121E-01
DAV:  15    -0.577862297011E+03   -0.47831E-03   -0.76569E-04 10395   0.107E-01    0.685E-02
DAV:  16    -0.577862246210E+03    0.50800E-04   -0.26680E-04 10065   0.675E-02    0.342E-02
DAV:  17    -0.577862083267E+03    0.16294E-03   -0.21007E-04  8820   0.553E-02    0.206E-02
DAV:  18    -0.577861994106E+03    0.89161E-04   -0.11154E-04  8925   0.350E-02    0.153E-02
DAV:  19    -0.577861782494E+03    0.21161E-03   -0.10534E-04  8955   0.526E-02    0.122E-02
DAV:  20    -0.577861696568E+03    0.85927E-04   -0.11322E-04  9015   0.351E-02    0.107E-02
DAV:  21    -0.577861670341E+03    0.26226E-04   -0.52016E-05  7920   0.223E-02    0.785E-03
DAV:  22    -0.577861672915E+03   -0.25735E-05   -0.10065E-05  6135   0.158E-02
   1 F= -.57786167E+03 E0= -.57786167E+03  d E =-.386372E-26  mag=    12.0000

AlAsO4, as DFT relaxed it:
Cmmm; a 5.984, b 6.306, c 2.828, α 90.0, β 90.0, γ 90.0
Al 2c 0.500 0.000 0.500
As 2a 0.000 0.000 0.000
O 4g 0.700 0.000 0.000
O 4j 0.500 0.309 0.500
Al has 6 O at 1.85–1.95 Å; As has 6 O at 1.79–1.86 Å.

The relaxation of AlAsO4 on the coarser k-mesh, printed by the script:
step  energy/eV  volume/Å³  force/(eV/Å)  pressure/GPa  cycles
   1  -57.46881     53.956        0.1357        -1.712       9
   2  -57.47553     53.371        0.0091          0.05      10

VASP's OSZICAR for AlAsO4, on the final 8×5×5 k-mesh:
       N       E                     dE             d eps       ncg     rms          rms(c)
DAV:   1    -0.574761716723E+02   -0.57476E+02   -0.13594E+00  5120   0.119E+01    0.152E+00
DAV:   2    -0.574764474054E+02   -0.27573E-03   -0.52222E-02  6272   0.185E+00    0.128E+00
DAV:   3    -0.574760400807E+02    0.40732E-03   -0.34680E-03  5952   0.459E-01    0.633E-01
DAV:   4    -0.574761016496E+02   -0.61569E-04   -0.70404E-04  6464   0.237E-01    0.380E-02
DAV:   5    -0.574761169200E+02   -0.15270E-04   -0.65316E-05  6496   0.915E-02    0.193E-02
DAV:   6    -0.574761257015E+02   -0.87815E-05   -0.51778E-06  6336   0.227E-02    0.124E-02
DAV:   7    -0.574761332037E+02   -0.75022E-05   -0.90753E-07  4720   0.926E-03    0.156E-03
DAV:   8    -0.574761339074E+02   -0.70375E-06   -0.25453E-07  4128   0.680E-03
   1 F= -.57476134E+02 E0= -.57476134E+02  d E =-.253424E-41

O, as DFT relaxed it:
C2/m; a 5.628, b 3.272, c 4.215, α 90.0, β 121.6, γ 90.0
O 4i 0.521 0.500 0.156
O–O contacts of 1.21 Å.

The relaxation of O on the coarser k-mesh, printed by the script:
step  energy/eV  volume/Å³  force/(eV/Å)  pressure/GPa  cycles
   1    -11.602     37.096        1.6861          -3.3      19
   2   -11.6032     36.359        1.6812        -3.323      12
   3   -11.6108     32.084        1.4125         -2.62      13
   4  -11.61164     31.813        1.3278         3.004      12
   5  -11.62405     36.474        0.3525        -0.935      14
   6  -11.62739     34.811        0.1658        -0.515      12
   7  -11.62689     31.366        0.0635          0.44      13
   8  -11.63092     33.064        0.2554        -0.515      13
   9  -11.63252     32.194          0.31        -0.506      11
  10  -11.63317      32.34        0.2846         0.635      12
  11  -11.63546     32.888        0.1295        -0.302      12
  12  -11.63578     32.996         0.105        -0.259      11
  13  -11.63597     33.188        0.0412        -0.012      12
  14  -11.63599     33.132        0.0677        -0.212      12
  15  -11.63602     33.067        0.0034        -0.077      12

VASP's OSZICAR for O, on the final 13×12×9 k-mesh:
       N       E                     dE             d eps       ncg     rms          rms(c)
DAV:   1     0.924375863719E+02    0.92438E+02   -0.62604E+03 53468   0.766E+02
DAV:   2    -0.906660554655E+01   -0.10150E+03   -0.86607E+02 66448   0.290E+02
DAV:   3    -0.157668551787E+02   -0.67002E+01   -0.65995E+01 77008   0.691E+01
DAV:   4    -0.158820918928E+02   -0.11524E+00   -0.11513E+00 69795   0.116E+01
DAV:   5    -0.158847923433E+02   -0.27005E-02   -0.27000E-02 74708   0.195E+00
DAV:   6    -0.158848737727E+02   -0.81429E-04   -0.81420E-04 71703   0.354E-01    0.607E+00
DAV:   7    -0.115517134293E+02    0.43332E+01   -0.76152E-01 62235   0.124E+01    0.411E+00
DAV:   8    -0.116418191691E+02   -0.90106E-01   -0.29693E-01 72888   0.553E+00    0.193E+00
DAV:   9    -0.116138672033E+02    0.27952E-01   -0.87766E-02 82500   0.281E+00    0.983E-01
DAV:  10    -0.116348088919E+02   -0.20942E-01   -0.29328E-02 63384   0.196E+00    0.320E-01
DAV:  11    -0.116356512705E+02   -0.84238E-03   -0.21235E-03 70114   0.524E-01    0.127E-01
DAV:  12    -0.116357507495E+02   -0.99479E-04   -0.32635E-04 62334   0.227E-01    0.687E-02
DAV:  13    -0.116358715264E+02   -0.12078E-03   -0.10600E-04 60805   0.107E-01    0.123E-02
DAV:  14    -0.116358759676E+02   -0.44412E-05   -0.63768E-06 76545   0.201E-02    0.783E-03
DAV:  15    -0.116358776485E+02   -0.16809E-05   -0.58873E-06 62097   0.245E-02    0.395E-03
DAV:  16    -0.116358775743E+02    0.74216E-07   -0.82426E-07 63189   0.829E-03
   1 F= -.11635878E+02 E0= -.11635878E+02  d E =-.120708E-17  mag=     2.0000

The lowest states of the two searches for Al2As2XeO9, in the potential:
group  atoms  Å³/atom  meV/atom
P1        28    16.26       0.0
P1        28    16.72       4.2
P-1       28    16.99       5.1
P-1       28    17.16       5.6
P1        28    16.60       5.8
P1        56    16.75       6.7
P1        14    17.23      19.8
P1        28    17.10      20.1
P1        28    17.21      20.6
P1        28    17.46      20.8
P1        14    17.25      21.3
P1        56    17.47      21.4

The lowest of them:
P1; a 7.151, b 7.580, c 9.714, α 67.6, β 70.5, γ 88.9
Al 0.967 0.261 0.449
Al 0.560 0.737 0.076
Al 0.566 0.209 0.983
Al 0.961 0.789 0.541
As 0.234 0.457 0.081
As 0.292 0.539 0.444
As 0.626 0.477 0.605
As 0.900 0.523 0.920
Xe 0.139 0.039 0.892
Xe 0.476 0.041 0.449
O 0.557 0.952 0.115
O 0.130 0.343 0.522
O 0.474 0.560 0.278
O 0.182 0.738 0.417
O 0.980 0.047 0.408
O 0.398 0.652 0.004
O 0.053 0.438 0.247
O 0.338 0.255 0.104
O 0.132 0.494 0.936
O 0.919 0.997 0.593
O 0.768 0.308 0.009
O 0.961 0.610 0.725
O 0.800 0.672 0.003
O 0.608 0.000 0.932
O 0.757 0.692 0.516
O 0.567 0.391 0.800
O 0.727 0.326 0.524
O 0.395 0.508 0.587
Al has 5 O at 1.76–1.91 Å; As has 4 O at 1.64–1.72 Å; Xe has 0 or 13 O at 3.27–3.83 Å.

The lowest states of the two searches for AlAsXe2O6, in the potential:
group  atoms  Å³/atom  meV/atom
P1        60    25.10       0.0
P1        20    25.19       0.3
P21/m     40    25.30       0.5
P1        60    25.27       0.5
P1        40    25.29       0.6
Pm        60    25.38       0.8
P1        30    23.66      75.6
P1        30    23.75      76.0
P1        10    23.74      76.2
P1        30    24.38      76.2
P1        10    23.72      76.4
P1        30    23.86      76.4

The lowest of them:
P1; a 5.757, b 15.424, c 17.388, α 98.4, β 99.5, γ 90.0
Al 0.983 0.819 0.448
Al 0.539 0.963 0.560
Al 0.984 0.487 0.449
Al 0.541 0.629 0.563
Al 0.982 0.154 0.446
Al 0.540 0.295 0.561
As 0.484 0.776 0.448
As 0.040 0.673 0.561
As 0.484 0.444 0.449
As 0.039 0.338 0.560
As 0.483 0.110 0.447
As 0.038 0.006 0.558
Xe 0.841 0.750 0.169
Xe 0.388 0.931 0.260
Xe 0.629 0.850 0.742
Xe 0.175 0.700 0.836
Xe 0.816 0.410 0.113
Xe 0.385 0.587 0.254
Xe 0.632 0.505 0.750
Xe 0.203 0.373 0.891
Xe 0.844 0.084 0.170
Xe 0.385 0.278 0.253
Xe 0.634 0.195 0.750
Xe 0.177 0.031 0.836
O 0.824 0.994 0.611
O 0.305 0.994 0.611
O 0.497 0.677 0.476
O 0.525 0.850 0.530
O 0.997 0.933 0.476
O 0.027 0.773 0.536
O 0.217 0.788 0.397
O 0.699 0.788 0.397
O 0.285 0.937 0.038
O 0.750 0.846 0.964
O 0.749 0.924 0.964
O 0.287 0.859 0.039
O 0.826 0.660 0.613
O 0.306 0.660 0.613
O 0.497 0.344 0.475
O 0.526 0.516 0.533
O 0.998 0.600 0.478
O 0.027 0.439 0.535
O 0.218 0.457 0.398
O 0.699 0.457 0.398
O 0.274 0.659 0.043
O 0.733 0.568 0.967
O 0.733 0.645 0.960
O 0.268 0.580 0.038
O 0.825 0.325 0.611
O 0.305 0.325 0.611
O 0.496 0.011 0.473
O 0.524 0.182 0.530
O 0.997 0.267 0.476
O 0.025 0.106 0.532
O 0.216 0.124 0.395
O 0.697 0.124 0.395
O 0.278 0.213 0.036
O 0.740 0.123 0.961
O 0.742 0.202 0.966
O 0.282 0.137 0.044
Al has 4 O at 1.74–1.76 Å; As has 4 O at 1.66–1.68 Å; O–O contacts of 1.21 Å.

The lowest states of the two searches for Al3AsXe2O9, in the potential:
group  atoms  Å³/atom  meV/atom
P1        60    20.01       0.0
P1        60    19.98       1.1
P1        60    20.00       1.2
P1        60    20.06       1.6
P1        60    19.82       1.8
P1        60    20.33       2.0
P1        60    19.73      45.3
P1        60    19.95      45.5
P1        60    20.71      47.1
P1        60    19.77      48.4
P1        60    19.67      51.1
P1        30    19.77      52.7

The lowest of them:
P1; a 5.695, b 13.601, c 16.055, α 98.7, β 91.2, γ 102.1
Al 0.851 0.416 0.762
Al 0.214 0.622 0.721
Al 0.537 0.793 0.632
Al 0.569 0.816 0.819
Al 0.368 0.414 0.765
Al 0.697 0.617 0.718
Al 0.051 0.812 0.824
Al 0.918 0.022 0.897
Al 0.166 0.037 0.721
Al 0.407 0.041 0.545
Al 0.659 0.026 0.720
Al 0.020 0.249 0.683
As 0.038 0.793 0.630
As 0.514 0.234 0.662
As 0.417 0.023 0.902
As 0.915 0.055 0.545
Xe 0.090 0.101 0.171
Xe 0.213 0.322 0.401
Xe 0.186 0.333 0.997
Xe 0.715 0.340 0.199
Xe 0.360 0.582 0.197
Xe 0.999 0.832 0.291
Xe 0.874 0.613 0.994
Xe 0.494 0.857 0.095
O 0.638 0.491 0.558
O 0.795 0.455 0.526
O 0.922 0.541 0.737
O 0.587 0.880 0.727
O 0.281 0.804 0.573
O 0.266 0.730 0.804
O 0.351 0.894 0.884
O 0.799 0.804 0.574
O 0.079 0.357 0.784
O 0.640 0.125 0.343
O 0.557 0.041 0.305
O 0.412 0.539 0.745
O 0.982 0.674 0.656
O 0.476 0.671 0.660
O 0.764 0.724 0.800
O 0.852 0.889 0.880
O 0.083 0.873 0.724
O 0.606 0.395 0.819
O 0.465 0.660 0.434
O 0.478 0.737 0.404
O 0.929 0.049 0.795
O 0.474 0.174 0.562
O 0.123 0.005 0.493
O 0.247 0.173 0.712
O 0.340 0.329 0.663
O 0.649 0.003 0.494
O 0.200 0.067 0.952
O 0.950 0.629 0.428
O 0.901 0.562 0.368
O 0.425 0.050 0.803
O 0.899 0.009 0.640
O 0.393 0.007 0.646
O 0.718 0.170 0.711
O 0.784 0.329 0.662
O 0.979 0.180 0.570
O 0.686 0.067 0.951
Al has 4 to 6 O at 1.68–2.19 Å; As has 4 or 5 O at 1.65–1.84 Å; O–O contacts of 1.21 Å.

The lowest states of the two searches for AlAs3XeO10, in the potential:
group  atoms  Å³/atom  meV/atom
P1        15    16.58       0.0
P1        60    18.36       7.6
P1        60    18.65       8.0
P1        60    18.62       8.0
P1        60    19.02       8.8
P1        30    14.96       9.4
P1        15    14.97       9.9
P1        15    14.97       9.9
P1        15    16.31      10.4
P1        30    15.01      17.2
P1        30    15.26      17.3
P1        15    15.11      19.6

The lowest of them:
P1; a 6.384, b 6.403, c 6.422, α 78.7, β 83.5, γ 75.5
Al 0.984 0.301 0.674
As 0.465 0.402 0.573
As 0.929 0.192 0.221
As 0.075 0.798 0.563
Xe 0.555 0.841 0.994
O 0.681 0.337 0.705
O 0.286 0.260 0.666
O 0.998 0.336 0.374
O 0.939 0.609 0.639
O 0.980 0.272 0.970
O 0.657 0.170 0.296
O 0.352 0.682 0.547
O 0.531 0.395 0.299
O 0.024 0.992 0.705
O 0.039 0.913 0.296
Al has 6 O at 1.87–1.90 Å; As has 4 O at 1.61–1.78 Å; Xe has 9 O at 3.16–3.69 Å; O–O contacts of 1.47 Å.

The lowest states of the two searches for Al3AsXeO8, in the potential:
group  atoms  Å³/atom  meV/atom
P1        13    15.16       0.0
P1        13    15.16       0.0
P1        26    15.47      17.8
P1        13    15.24      17.9
P1        26    15.78      18.2
P-1       26    15.39      19.7
P-1       26    15.39      19.7
P1        26    14.79      23.0
P1        26    15.66      24.8
P1        26    15.44      25.4
P1        26    15.77      26.1
P1        13    14.28      27.5

The lowest of them:
P1; a 5.481, b 5.525, c 7.370, α 69.3, β 70.7, γ 84.3
Al 0.018 0.030 0.432
Al 0.771 0.575 0.358
Al 0.282 0.623 0.186
As 0.456 0.809 0.677
Xe 0.940 0.290 0.879
O 0.567 0.555 0.603
O 0.705 0.009 0.608
O 0.250 0.964 0.556
O 0.534 0.445 0.278
O 0.312 0.716 0.927
O 0.035 0.366 0.300
O 0.603 0.745 0.173
O 0.032 0.809 0.305
Al has 4 or 5 O at 1.73–1.91 Å; As has 4 O at 1.65–1.67 Å; Xe has 12 O at 3.24–3.84 Å.

The lowest states of the two searches for AlAsXe3O7, in the potential:
group  atoms  Å³/atom  meV/atom
P1        48    29.58       0.0
P1        48    28.54       1.1
P1        48    28.24      35.2
P1        48    27.65      47.3
P1        48    27.55      48.6
P1        48    27.36      48.7
P1        48    27.80     115.1
P1        48    27.71     115.4
P1        48    28.47     115.4
P1        48    28.17     115.4
P1        48    28.55     115.5
P1        48    28.22     116.1

The lowest of them:
P1; a 5.429, b 9.462, c 28.081, α 81.4, β 84.8, γ 90.0
Al 0.595 0.698 0.882
Al 0.038 0.475 0.004
Al 0.996 0.199 0.883
Al 0.439 0.974 0.004
As 0.096 0.529 0.882
As 0.939 0.145 0.005
As 0.496 0.028 0.882
As 0.537 0.644 0.005
Xe 0.206 0.459 0.517
Xe 0.893 0.782 0.131
Xe 0.744 0.758 0.438
Xe 0.682 0.687 0.610
Xe 0.544 0.369 0.757
Xe 0.275 0.538 0.354
Xe 0.207 0.968 0.522
Xe 0.387 0.212 0.132
Xe 0.745 0.243 0.435
Xe 0.647 0.154 0.615
Xe 0.047 0.014 0.747
Xe 0.292 0.039 0.348
O 0.473 0.996 0.942
O 0.043 0.630 0.754
O 0.373 0.539 0.190
O 0.892 0.650 0.862
O 0.315 0.523 0.025
O 0.554 0.877 0.860
O 0.474 0.794 0.027
O 0.379 0.590 0.862
O 0.320 0.857 0.224
O 0.111 0.658 0.711
O 0.559 0.676 0.945
O 0.146 0.026 0.025
O 0.475 0.794 0.247
O 0.204 0.495 0.220
O 0.064 0.497 0.942
O 0.201 0.430 0.642
O 0.845 0.061 0.216
O 0.233 0.092 0.863
O 0.658 0.080 0.024
O 0.051 0.378 0.860
O 0.975 0.296 0.027
O 0.721 0.147 0.862
O 0.691 0.356 0.262
O 0.063 0.360 0.673
O 0.973 0.177 0.945
O 0.803 0.583 0.024
O 0.813 0.328 0.296
O 0.854 0.029 0.259
Al has 4 O at 1.73–1.74 Å; As has 4 O at 1.66 Å; O–O contacts of 1.21 Å.
